# A search for the easiest hydrolysis for F1-1: Zn4Cu5Si2

Its self-consistent runs, the preliminary ones and those for corrections included. Energies and band edges depend on the cutoff and k-points, and different programs and functionals share no zero
| Program | Functional | Cutoff (eV) | Cell | Å³/atom | k-points | Energy (eV) | Pressure (GPa) | Largest force (eV/Å) |
| --- | --- | --- | --- | --- | --- | --- | --- | --- |
| VASP | r2scan+rvv10 (spin) | 500 | Si8Cu30 | 11.723 | 4 | −389.61395 |  | 0.0376 |
| VASP | r2scan+rvv10 | 600 | Si8Cu30 | 11.544 | 4 | −389.44534 | 0.117 | 0.0029 |
| VASP | r2scan+rvv10 (spin) | 500 | Si8Cu30 | 11.544 | 8 | −389.62526 |  | 0.0401 |
| VASP | r2scan+rvv10 | 500 | Si8Cu30 | 11.544 | 8 | −389.62529 |  | 0.0396 |
| VASP | r2scan+rvv10 | 600 | Si8Cu30 | 11.544 | 10 | −389.33447 | −0.016 | 0.0331 |
| VASP | r2scan+rvv10 (spin) | 500 | Zn16Cu10 | 12.811 | 4 | −244.82243 |  | 0.0563 |
| VASP | r2scan+rvv10 | 600 | Zn16Cu10 | 12.660 | 4 | −244.75287 | 0.064 | 0.0014 |
| VASP | r2scan+rvv10 (spin) | 500 | Zn16Cu10 | 12.660 | 10 | −244.57433 |  | 0.0302 |
| VASP | r2scan+rvv10 | 500 | Zn16Cu10 | 12.660 | 10 | −244.57431 |  | 0.0291 |
| VASP | r2scan+rvv10 | 600 | Zn16Cu10 | 12.660 | 16 | −244.63625 | −0.765 | 0.0280 |
| VASP | r2scan+rvv10 | 600 | O1H2 | 650.000 | 1 | −15.06426 | −0.002 | 0.0012 |
| VASP | r2scan+rvv10 | 600 | O1H2 | 650.000 | 1 | −15.06427 | −0.002 | 0.0012 |
| VASP | r2scan+rvv10 | 600 | Si1H4 | 390.000 | 1 | −22.16241 | −0.004 | 0.0018 |
| VASP | r2scan+rvv10 (spin) | 500 | Si3O6 | 12.652 | 13 | −88.07432 |  | 0.0494 |
| VASP | r2scan+rvv10 | 600 | Si3O6 | 12.206 | 7 | −88.09408 | −0.076 | 0.0245 |
| VASP | r2scan+rvv10 | 600 | Si3O6 | 12.206 | 27 | −88.09413 | −0.070 | 0.0245 |
| VASP | r2scan+rvv10 (spin) | 500 | Cu16Si4 | 11.700 | 4 | −205.63781 |  | 0.0251 |
| VASP | r2scan+rvv10 | 600 | Cu16Si4 | 11.545 | 6 | −205.21807 | 0.127 | 0.0027 |
| VASP | r2scan+rvv10 (spin) | 500 | Cu16Si4 | 11.545 | 11 | −205.45633 |  | 0.2120 |
| VASP | r2scan+rvv10 | 500 | Cu16Si4 | 11.545 | 11 | −205.45634 |  | 0.2120 |
| VASP | r2scan+rvv10 | 600 | Cu16Si4 | 11.545 | 22 | −205.35484 | −0.018 | 0.1919 |
| VASP | r2scan+rvv10 (spin) | 500 | Zn1Cu6Si1 | 11.724 | 12 | −80.97396 |  | 0.1457 |
| VASP | r2scan+rvv10 | 600 | Zn1Cu6Si1 | 11.545 | 20 | −81.03217 | 0.110 | 0.0057 |
| VASP | r2scan+rvv10 (spin) | 500 | Zn1Cu6Si1 | 11.545 | 40 | −81.18089 |  | 0.0469 |
| VASP | r2scan+rvv10 | 500 | Zn1Cu6Si1 | 11.545 | 40 | −81.18090 |  | 0.0455 |
| VASP | r2scan+rvv10 | 600 | Zn1Cu6Si1 | 11.545 | 60 | −81.10394 | 0.416 | 0.0288 |
